# A search for the whole electrode reaction for S12: CaTi2V4O15

Its self-consistent runs, the preliminary ones and those for corrections included. Energies and band edges depend on the cutoff and k-points, and different programs and functionals share no zero
| Program | Functional | Cutoff (eV) | Cell | Å³/atom | k-points | Energy (eV) | Pressure (GPa) | Largest force (eV/Å) |
| --- | --- | --- | --- | --- | --- | --- | --- | --- |
| VASP | r2scan+rvv10 (spin) | 500 | Ti4O8 | 10.222 | 16 | −146.40333 |  | 0.0331 |
| VASP | r2scan+rvv10 | 600 | Ti4O8 | 10.145 | 12 | −146.45188 | 0.024 | 0.0082 |
| VASP | r2scan+rvv10 | 600 | Ti4O8 | 10.145 | 39 | −146.45347 | 0.033 | 0.0082 |
| VASP | r2scan+rvv10 (spin) | 500 | V4O10 | 18.057 | 10 | −154.86700 |  | 1.0012 |
| VASP | r2scan+rvv10 | 600 | V4O10 | 12.313 | 6 | −155.91010 | −0.083 | 0.0280 |
| VASP | r2scan+rvv10 | 600 | V4O10 | 12.325 | 8 | −155.91147 | −0.019 | 0.0068 |
| VASP | r2scan+rvv10 | 600 | V4O10 | 12.325 | 33 | −155.91144 | 0.027 | 0.0085 |
| VASP | r2scan+rvv10 (spin) | 500 | Ca1V2O6 | 14.089 | 15 | −103.47917 |  | 0.5809 |
| VASP | r2scan+rvv10 | 600 | Ca1V2O6 | 13.457 | 12 | −103.55639 | −0.012 | 0.0044 |
| VASP | r2scan+rvv10 | 600 | Ca1V2O6 | 13.457 | 57 | −103.55599 | −0.039 | 0.0030 |
| VASP | r2scan+rvv10 (spin) | 500 | Ca4V4O14 | 13.231 | 14 | −257.90522 |  | 0.5147 |
| VASP | r2scan+rvv10 | 600 | Ca4V4O14 | 12.869 | 10 | −258.07545 | −0.146 | 0.0177 |
| VASP | r2scan+rvv10 | 600 | Ca4V4O14 | 12.869 | 42 | −258.07535 | −0.045 | 0.0197 |
| VASP | r2scan+rvv10 (spin) | 500 | Ti4V8O28 | 15.810 | 4 | −457.86078 |  | 0.3765 |
| VASP | r2scan+rvv10 | 600 | Ti4V8O28 | 15.529 | 4 | −458.15090 | 0.030 | 0.0053 |
| VASP | r2scan+rvv10 | 600 | Ti4V8O28 | 15.529 | 6 | −458.16133 | −0.124 | 0.0051 |
| VASP | r2scan+rvv10 (spin) | 500 | Ti2O4 | 10.403 | 15 | −73.14892 |  | 0.0108 |
| VASP | r2scan+rvv10 | 600 | Ti2O4 | 10.331 | 12 | −73.17050 | 0.100 | 0.0048 |
| VASP | r2scan+rvv10 | 600 | Ti2O4 | 10.331 | 42 | −73.17343 | 0.074 | 0.0068 |
| VASP | r2scan+rvv10 (spin) | 500 | Ca1O1 | 13.799 | 16 | −24.02246 |  | 0.0000 |
| VASP | r2scan+rvv10 | 600 | Ca1O1 | 13.624 | 10 | −24.03012 | 0.025 | 0.0000 |
| VASP | r2scan+rvv10 | 600 | Ca1O1 | 13.624 | 35 | −24.03063 | 0.027 | 0.0000 |
| VASP | r2scan+rvv10 (spin) | 500 | Li2O1 | 7.961 | 16 | −19.90133 |  | 0.0000 |
| VASP | r2scan+rvv10 | 600 | Li2O1 | 7.968 | 10 | −19.90801 | 0.002 | 0.0000 |
| VASP | r2scan+rvv10 | 600 | Li2O1 | 7.968 | 35 | −19.90823 | 0.003 | 0.0000 |
| VASP | r2scan+rvv10 (spin) | 500 | Ti3O1 | 13.349 | 24 | −56.70770 |  | 0.0435 |
| VASP | r2scan+rvv10 (spin) | 600 | Ti3O1 | 13.280 | 33 | −56.73053 | 0.049 | 0.0224 |
| VASP | r2scan+rvv10 | 500 | Ti3O1 | 13.280 | 85 | −56.72059 |  | 0.1740 |
| VASP | r2scan+rvv10 (spin) | 500 | Ti3O1 | 13.280 | 85 | −56.72059 |  | 0.1728 |
| VASP | r2scan+rvv10 (spin) | 500 | Ti3O1 | 13.280 | 85 | −56.72059 |  | 0.1735 |
| VASP | r2scan+rvv10 (spin) | 600 | Ti3O1 | 13.280 | 354 | −56.75782 | −0.103 | 0.1322 |
| VASP | r2scan+rvv10 (spin) | 600 | Ti3O1 | 13.280 | 354 | −56.75782 | −0.093 | 0.1318 |
| VASP | r2scan+rvv10 (spin) | 500 | V1 | 13.264 | 20 | −15.78391 |  | 0.0000 |
| VASP | r2scan+rvv10 (spin) | 600 | V1 | 13.171 | 56 | −15.80144 | 0.163 | 0.0000 |
| VASP | r2scan+rvv10 (spin) | 600 | V1 | 13.171 | 56 | −15.80144 | 0.167 | 0.0000 |
| VASP | r2scan+rvv10 (spin) | 500 | V1 | 13.171 | 120 | −15.79178 |  | 0.0000 |
| VASP | r2scan+rvv10 | 500 | V1 | 13.171 | 120 | −15.79178 |  | 0.0000 |
| VASP | r2scan+rvv10 (spin) | 500 | V2 | 13.171 | 70 | −31.56996 |  | 0.0000 |
| VASP | r2scan+rvv10 | 500 | V1 | 13.171 | 125 | −15.78617 |  | 0.0000 |
| VASP | r2scan+rvv10 (spin) | 500 | V2 | 13.171 | 333 | −31.57489 |  | 0.0000 |
| VASP | r2scan+rvv10 | 500 | V1 | 13.171 | 145 | −15.78752 |  | 0.0000 |
| VASP | r2scan+rvv10 | 600 | V1 | 13.171 | 286 | −15.80211 | −0.008 | 0.0000 |
